# Phonons of NaInO2 in DFT: NaInAgHgO2

Calculated with VASP (r²SCAN+rVV10) and phonopy.

## The displacements

| Run | Atom | Displacement (Å) | Energy above the undisplaced cell (meV) | Restoring force over displacement (eV/Å²) | Electronic steps |
| --- | --- | --- | --- | --- | --- |
| 1 | O 1 | −0.0150 −0.0087 0.0100 | 2.06 | 10.067 | 19 |
| 2 | O 1 | 0.0000 −0.0034 −0.0197 | 2.04 | 9.961 | 14 |
| 3 | Na 41 | −0.0150 −0.0087 0.0100 | 0.94 | 4.135 | 17 |
| 4 | Na 41 | 0.0000 −0.0034 −0.0197 | 1.03 | 4.422 | 18 |
| 5 | In 61 | −0.0150 −0.0087 0.0100 | 3.58 | 17.551 | 17 |
| 6 | In 61 | 0.0000 −0.0034 −0.0197 | 2.59 | 12.977 | 23 |
| 7 | O 1 | 0.0150 0.0087 −0.0100 | 2.09 | 9.883 | 13 |
| 8 | O 1 | 0.0000 0.0034 0.0197 | 2.04 | 10.089 | 19 |
| 9 | Na 41 | 0.0150 0.0087 −0.0100 | 0.79 | 3.860 | 21 |
| 10 | Na 41 | 0.0000 0.0034 0.0197 | 1.04 | 5.429 | 14 |
| 11 | In 61 | 0.0150 0.0087 −0.0100 | 3.48 | 17.555 | 17 |
| 12 | In 61 | 0.0000 0.0034 0.0197 | 2.62 | 12.932 | 19 |

## The run that the report quotes

```
DAV:  11    -0.895862550701E+03   -0.13292E-04   -0.57520E-05  1064   0.703E-02    0.111E-01
DAV:  12    -0.895862434477E+03    0.11622E-03   -0.25395E-05   808   0.127E-01    0.723E-02
DAV:  13    -0.895862317103E+03    0.11737E-03   -0.25542E-05   880   0.989E-02    0.513E-02
DAV:  14    -0.895862284474E+03    0.32629E-04   -0.63654E-06   712   0.482E-02    0.492E-02
DAV:  15    -0.895862293013E+03   -0.85396E-05   -0.51594E-06   664   0.830E-02    0.296E-02
DAV:  16    -0.895862302431E+03   -0.94180E-05   -0.13306E-05   816   0.799E-02    0.143E-02
DAV:  17    -0.895862303005E+03   -0.57354E-06   -0.81047E-06   704   0.246E-02
   1 F= -.89586230E+03 E0= -.89586230E+03  d E =-.182244E-20
```

```
  FREE ENERGIE OF THE ION-ELECTRON SYSTEM (eV)
  ---------------------------------------------------
  free  energy   TOTEN  =      -895.86230300 eV

  energy  without entropy=     -895.86230300  energy(sigma->0) =     -895.86230300
 POSITION                                       TOTAL-FORCE (eV/Angst)
 -----------------------------------------------------------------------------------
     -8.07573      2.79751    -11.95940        -0.023863     -0.034826      0.045453
     -3.23029     -1.86501     -6.56354         0.000175     -0.008925      0.012292
     -6.46058     -1.86501     -6.56354         0.000114     -0.000724      0.003450
     -9.69087     -1.86501     -6.56354         0.004453      0.002355      0.001134
    -12.92116     -1.86501     -6.56354         0.012874      0.007625      0.002568
     -6.46058      0.00000    -11.95940        -0.042094     -0.003419      0.044668
     -9.69087      0.00000    -11.95940        -0.035880     -0.020830     -0.002551
    -12.92116      0.00000    -11.95940         0.006717      0.001016      0.006472
     -8.07573     -4.66252     -6.56354         0.002175      0.000932      0.004126
     -3.23029      0.00000    -11.95940         0.007277     -0.002174      0.003781
     -4.84544     -0.93250     -1.16768         0.002765     -0.006234      0.005068
     -8.07573     -0.93250     -1.16768        -0.007490      0.005600      0.011475
    -11.30601     -0.93250     -1.16768         0.003997      0.006255      0.007550
    -14.53630     -0.93250     -1.16768         0.001142      0.000999      0.007024
     -1.61515     -0.93250     -1.16768         0.000328     -0.002446      0.002329
    -11.30601      0.93250     -6.56354         0.004120      0.001139      0.000897
     -6.46058     -3.73002     -1.16768         0.001203      0.007882      0.004680
     -9.69087     -3.73002     -1.16768        -0.004484      0.006217      0.006642
     -4.84544      0.93250     -6.56354         0.001056     -0.001908      0.007781
     -8.07573      0.93250     -6.56354        -0.002022     -0.002843     -0.000632
     -8.07573      2.79751     -4.22818        -0.001950     -0.002014     -0.010606
     -3.23029     -1.86501      1.16768         0.000972     -0.001273     -0.002209
     -6.46058     -1.86501      1.16768        -0.004390      0.006834     -0.003032
     -9.69087     -1.86501      1.16768         0.001173      0.008605     -0.004988
    -12.92116     -1.86501      1.16768         0.004065      0.001812     -0.008998
     -6.46058      0.00000     -4.22818         0.000073     -0.002291     -0.007978
     -9.69087      0.00000     -4.22818         0.001301      0.001165     -0.003302
    -12.92116      0.00000     -4.22818         0.003986      0.006504     -0.002845
     -8.07573     -4.66252      1.16768        -0.007437      0.005898      0.001294
     -3.23029      0.00000     -4.22818         0.002656     -0.005999     -0.005293
     -4.84544     -2.79751     -4.22818         0.007304     -0.001490     -0.006092
     -8.07573     -2.79751     -4.22818         0.002184      0.001898     -0.005727
    -11.30601     -2.79751     -4.22818         0.006913      0.001771     -0.003312
     -6.46058      1.86501     -9.62404        -0.034535     -0.019233     -0.010564
     -9.69087      1.86501     -9.62404        -0.045518     -0.000048      0.037418
    -11.30601     -0.93250     -9.62404         0.013090      0.007986     -0.007705
    -14.53630     -0.93250     -9.62404         0.004322      0.002531     -0.009223
     -1.61515     -0.93250     -9.62404         0.000347     -0.000472     -0.007125
     -4.84544     -0.93250     -9.62404         0.000344     -0.008847      0.001944
     -8.07573     -0.93250     -9.62404        -0.023170     -0.038713      0.037542
     -9.69087      1.86501    -13.48965         0.008509      0.004345      0.007321
     -4.84543     -2.79751     -8.09379         0.000133      0.000699      0.004734
     -8.07573     -2.79751     -8.09379         0.000018     -0.004106      0.009845
    -11.30602     -2.79751     -8.09379        -0.002970     -0.001966      0.010167
     -6.46058      1.86501    -13.48965        -0.009358     -0.005526      0.026390
     -8.07573      0.93250     -2.69793         0.007949      0.005413     -0.004997
    -11.30602      0.93250     -2.69793        -0.002828     -0.001696     -0.010156
     -6.46058     -3.73002      2.69793        -0.000580     -0.001702     -0.007641
     -9.69087     -3.73002      2.69793         0.000231      0.000372     -0.005271
     -4.84543      0.93250     -2.69793        -0.003277      0.002503     -0.002105
     -6.46058     -1.86501     -2.69793         0.000184      0.000123      0.007453
     -9.69087     -1.86501     -2.69793        -0.000551     -0.001961      0.005124
    -12.92116     -1.86501     -2.69793        -0.002851     -0.001967      0.002661
     -8.07573      2.79751     -8.09379         0.007992      0.005063      0.007625
     -3.23029     -1.86501     -2.69793        -0.003283      0.002233      0.010676
    -12.92116      0.00000     -8.09379        -0.002994     -0.001672     -0.002659
     -8.07573     -4.66252     -2.69793        -0.000006     -0.003865     -0.002993
     -3.23029      0.00000     -8.09379         0.000168      0.000955     -0.008061
     -6.46058      0.00000     -8.09379         0.008384      0.004646     -0.005629
     -9.69087      0.00000     -8.09379        -0.009462     -0.005364      0.014103
     -8.09072      0.92385    -10.78170         0.287593      0.164123     -0.128617
    -11.30602      0.93251    -10.79172        -0.058052      0.007134     -0.003463
     -6.46058     -3.73002     -5.39586        -0.006377     -0.001783     -0.000329
     -9.69087     -3.73002     -5.39586        -0.006383     -0.001884      0.001201
     -4.84543      0.93251    -10.79172        -0.054930      0.005794     -0.009461
     -6.46058     -0.00000     -0.00000         0.026884      0.014633     -0.026004
     -9.69087      0.00000      0.00000        -0.024617     -0.053251     -0.008786
    -12.92116     -0.00000     -0.00000        -0.009759     -0.007325     -0.001869
      0.00000      0.00000      0.00000        -0.001238     -0.000243      0.000306
     -3.23029     -0.00000     -0.00000        -0.003435      0.004888     -0.000231
     -4.84543     -2.79751      0.00000        -0.001195     -0.003542     -0.001545
     -8.07573     -2.79751      0.00000         0.002617     -0.008081     -0.001624
    -11.30602     -2.79751      0.00000        -0.004398     -0.002146     -0.003224
     -6.46058      1.86501     -5.39586         0.000482      0.004361      0.003154
     -9.69087      1.86501     -5.39586        -0.000264      0.003270      0.001812
    -11.30602     -0.93250     -5.39586        -0.009950     -0.005644     -0.001229
    -14.53630     -0.93250     -5.39586        -0.023119     -0.052165     -0.006989
     -1.61515     -0.93250     -5.39586         0.026727      0.014138     -0.024867
     -4.84543     -0.93250     -5.39586        -0.001988      0.004557      0.000320
     -8.07573     -0.93250     -5.39586         0.001700     -0.003678      0.001453
 -----------------------------------------------------------------------------------
    total drift:                               -0.002136      0.001915     -0.006895
```

## Frequencies at the wave vectors that the supercell holds, in THz

(−0.200, 0.100, −0.400): 2.82 3.10 3.85 4.76 5.72 7.63 9.98 10.23 11.08 12.30 15.26 15.41

(0.000, 0.250, 0.500): 2.89 3.32 4.95 4.99 6.48 7.67 9.57 11.14 11.48 12.12 14.66 15.67

(−0.200, 0.350, 0.100): 3.12 3.84 5.42 5.81 6.50 7.47 10.34 10.73 11.31 13.23 13.95 15.94

(−0.400, 0.200, 0.200): 3.43 4.31 5.61 6.21 6.76 7.31 10.09 11.20 11.53 13.60 13.60 15.65

(−0.200, −0.400, −0.400): 3.52 5.33 5.99 6.13 7.19 7.89 10.46 11.02 11.65 13.26 14.11 15.01

(0.400, 0.050, 0.300): 3.56 4.23 5.30 6.14 7.39 8.06 9.81 11.27 11.98 12.27 14.22 15.37

(0.400, 0.300, −0.200): 3.65 5.87 5.87 6.50 7.23 7.44 10.76 10.97 12.01 13.41 14.15 14.78

(0.000, 0.500, 0.000): 4.01 4.16 5.29 7.00 7.37 7.46 9.84 11.63 11.98 12.33 14.17 15.32

Further known sources of error: the electrons' incomplete convergence; the phonons' missing dipole–dipole term.
